# A search for the first reaction for F1-1: Hg2Ge3Ru3Pb4F44

Its self-consistent runs, the preliminary ones and those for corrections included. Energies and band edges depend on the cutoff and k-points, and different programs and functionals share no zero
| Program | Functional | Cutoff (eV) | Cell | Å³/atom | k-points | Energy (eV) | Pressure (GPa) | Largest force (eV/Å) |
| --- | --- | --- | --- | --- | --- | --- | --- | --- |
| VASP | r2scan+rvv10 (spin) | 500 | F8Pb2 | 13.350 | 9 | −154.47649 |  | 0.0900 |
| VASP | r2scan+rvv10 | 600 | F8Pb2 | 12.942 | 6 | −154.46395 | −0.072 | 0.0076 |
| VASP | r2scan+rvv10 | 600 | F8Pb2 | 12.942 | 27 | −154.46592 | −0.017 | 0.0076 |
| VASP | r2scan+rvv10 (spin) | 500 | Ge1Hg1F6 | 13.416 | 14 | −97.39725 |  | 0.0577 |
| VASP | r2scan+rvv10 | 600 | Ge1Hg1F6 | 12.885 | 6 | −97.40398 | 0.084 | 0.0040 |
| VASP | r2scan+rvv10 | 600 | Ge1Hg1F6 | 12.885 | 40 | −97.40650 | 0.030 | 0.0044 |
| VASP | r2scan+rvv10 (spin) | 500 | Pb1Ge1F6 | 12.766 | 12 | −107.63016 |  | 0.1399 |
| VASP | r2scan+rvv10 | 600 | Pb1Ge1F6 | 12.295 | 12 | −107.66028 | −0.018 | 0.0141 |
| VASP | r2scan+rvv10 | 600 | Pb1Ge1F6 | 12.295 | 46 | −107.66035 | 0.031 | 0.0150 |
| VASP | r2scan+rvv10 (spin) | 500 | Pb1F4 | 15.492 | 12 | −77.02953 |  | 0.0614 |
| VASP | r2scan+rvv10 | 600 | Pb1F4 | 14.198 | 9 | −77.06772 | −0.017 | 0.0001 |
| VASP | r2scan+rvv10 | 600 | Pb1F4 | 14.158 | 12 | −77.06802 | −0.025 | 0.0005 |
| VASP | r2scan+rvv10 | 600 | Pb1F4 | 14.158 | 40 | −77.06816 | −0.004 | 0.0003 |
| VASP | r2scan+rvv10 (spin) | 500 | Mg4O8 | 9.434 | 8 | −85.56784 |  | 0.1088 |
| VASP | r2scan+rvv10 | 600 | Mg4O8 | 9.289 | 6 | −85.58660 | 0.085 | 0.0065 |
| VASP | r2scan+rvv10 | 600 | Mg4O8 | 9.289 | 22 | −85.58614 | 0.089 | 0.0067 |
| VASP | r2scan+rvv10 (spin) | 500 | Mg1O1 | 9.263 | 16 | −15.89598 |  | 0.0000 |
| VASP | r2scan+rvv10 | 600 | Mg1O1 | 9.173 | 16 | −15.89379 | 0.041 | 0.0000 |
| VASP | r2scan+rvv10 | 600 | Mg1O1 | 9.173 | 47 | −15.89402 | 0.042 | 0.0000 |
| VASP | r2scan+rvv10 (spin) | 500 | Mg12O12 | 9.341 | 7 | −189.66485 |  | 0.0317 |
| VASP | r2scan+rvv10 | 600 | Mg12O12 | 9.227 | 6 | −189.64492 | 0.024 | 0.0032 |
| VASP | r2scan+rvv10 | 600 | Mg12O12 | 9.227 | 14 | −189.64770 | 0.016 | 0.0028 |
| VASP | r2scan+rvv10 (spin) | 500 | Mg8O8 | 9.372 | 8 | −126.07959 |  | 0.0653 |
| VASP | r2scan+rvv10 | 600 | Mg8O8 | 9.251 | 8 | −126.07333 | 0.035 | 0.0068 |
| VASP | r2scan+rvv10 | 600 | Mg8O8 | 9.251 | 21 | −126.07379 | 0.041 | 0.0067 |
| VASP | r2scan+rvv10 (spin) | 500 | Hg4F8 | 13.007 | 12 | −237.03781 |  | 0.0681 |
| VASP | r2scan+rvv10 | 600 | Hg4F8 | 12.721 | 10 | −237.05006 | 0.103 | 0.0064 |
| VASP | r2scan+rvv10 | 600 | Hg4F8 | 12.721 | 36 | −237.05403 | 0.088 | 0.0061 |
| VASP | r2scan+rvv10 (spin) | 500 | Mg2F4 | 10.788 | 20 | −42.61829 |  | 0.0567 |
| VASP | r2scan+rvv10 | 600 | Mg2F4 | 10.663 | 16 | −42.62235 | −0.072 | 0.0026 |
| VASP | r2scan+rvv10 | 600 | Mg2F4 | 10.663 | 63 | −42.62247 | −0.071 | 0.0030 |
| VASP | r2scan+rvv10 (spin) | 500 | Ru4O10 | 10.544 | 13 | −171.80389 |  | 0.5710 |
| VASP | r2scan+rvv10 | 600 | Ru4O10 | 10.347 | 18 | −171.86504 | 0.039 | 0.0217 |
| VASP | r2scan+rvv10 (spin) | 500 | Ru4O10 | 10.347 | 31 | −171.81022 |  | 0.0681 |
| VASP | r2scan+rvv10 | 500 | Ru4O10 | 10.347 | 31 | −171.80957 |  | 0.0681 |
| VASP | r2scan+rvv10 (spin) | 500 | Ru4O10 | 10.347 | 31 | −172.20051 |  | 0.1795 |
| VASP | r2scan+rvv10 (spin) | 500 | Ru4O10 | 10.347 | 31 | −171.80950 |  | 0.0686 |
| VASP | r2scan+rvv10 (spin) | 500 | Ru4O10 | 10.347 | 31 | −171.90402 |  | 0.4392 |
| VASP | r2scan+rvv10 (spin) | 500 | Ru8O20 | 10.347 | 18 | −343.92293 |  | 0.3123 |
| VASP | r2scan+rvv10 (spin) | 600 | Ru4O10 | 10.450 | 18 | −172.28284 | 0.112 | 0.0062 |
| VASP | r2scan+rvv10 (spin) | 600 | Ru4O10 | 10.450 | 104 | −172.28425 | 0.042 | 0.0165 |
| VASP | r2scan+rvv10 (spin) | 500 | Mg1Ge1F6 | 12.000 | 14 | −59.71715 |  | 0.1326 |
| VASP | r2scan+rvv10 | 600 | Mg1Ge1F6 | 11.357 | 10 | −59.73109 | 0.172 | 0.0090 |
| VASP | r2scan+rvv10 | 600 | Mg1Ge1F6 | 11.357 | 40 | −59.73120 | 0.099 | 0.0101 |
| VASP | r2scan+rvv10 (spin) | 500 | Ru2Pb2F14 | 13.456 | 13 | −240.62346 |  | 0.2842 |
| VASP | r2scan+rvv10 (spin) | 600 | Ru2Pb2F14 | 13.193 | 10 | −240.68049 | −0.063 | 0.0098 |
| VASP | r2scan+rvv10 | 500 | Ru2Pb2F14 | 13.193 | 11 | −237.58214 |  | 0.1271 |
| VASP | r2scan+rvv10 (spin) | 500 | Ru2Pb2F14 | 13.193 | 11 | −240.68122 |  | 0.0125 |
| VASP | r2scan+rvv10 (spin) | 500 | Ru2Pb2F14 | 13.193 | 11 | −240.68547 |  | 0.0144 |
| VASP | r2scan+rvv10 (spin) | 500 | Ru4Pb4F28 | 13.193 | 7 | −481.39086 |  | 0.0148 |
| VASP | r2scan+rvv10 (spin) | 500 | Ru2Pb2F14 | 13.193 | 13 | −240.68226 |  | 0.0104 |
| VASP | r2scan+rvv10 (spin) | 600 | Ru2Pb2F14 | 13.193 | 50 | −240.68465 | −0.079 | 0.0079 |
| VASP | r2scan+rvv10 (spin) | 500 | Ru2O4 | 10.396 | 15 | −80.16348 |  | 0.1386 |
| VASP | r2scan+rvv10 | 600 | Ru2O4 | 10.327 | 24 | −80.19025 | −0.016 | 0.0177 |
| VASP | r2scan+rvv10 (spin) | 500 | Ru2O4 | 10.327 | 33 | −80.16431 |  | 0.0301 |
| VASP | r2scan+rvv10 | 500 | Ru2O4 | 10.327 | 33 | −80.16432 |  | 0.0307 |
| VASP | r2scan+rvv10 (spin) | 500 | Ru2O4 | 10.327 | 33 | −80.23112 |  | 0.1119 |
| VASP | r2scan+rvv10 (spin) | 500 | Ru4O8 | 10.327 | 18 | −160.34612 |  | 0.3555 |
| VASP | r2scan+rvv10 (spin) | 500 | Ru4O8 | 10.327 | 32 | −160.32042 |  | 0.1981 |
| VASP | r2scan+rvv10 (spin) | 500 | Ru4O8 | 10.327 | 17 | −160.34829 |  | 0.3840 |
| VASP | r2scan+rvv10 (spin) | 600 | Ru4O8 | 10.333 | 13 | −160.41012 | 0.021 | 0.0026 |
| VASP | r2scan+rvv10 (spin) | 600 | Ru4O8 | 10.324 | 13 | −160.40812 | −0.027 | 0.0008 |
| VASP | r2scan+rvv10 (spin) | 600 | Ru2O4 | 10.422 | 24 | −80.24957 | 0.023 | 0.0257 |
| VASP | r2scan+rvv10 (spin) | 600 | Ru2O4 | 10.422 | 84 | −80.25477 | −0.007 | 0.0274 |
